# Phonons of S5 in DFT: MgAlAt5

Calculated with VASP (r²SCAN+rVV10) and phonopy.

## The displacements

| Run | Atom | Displacement (Å) | Energy above the undisplaced cell (meV) | Restoring force over displacement (eV/Å²) | Electronic steps |
| --- | --- | --- | --- | --- | --- |
| 1 | Mg 1 | 0.0200 −0.0000 0.0000 | 0.58 | 3.045 | 15 |
| 2 | Mg 1 | 0.0000 0.0200 0.0000 | 0.63 | 2.748 | 12 |
| 3 | Mg 1 | 0.0014 0.0024 0.0198 | 0.65 | 3.063 | 12 |
| 4 | Mg 2 | 0.0200 −0.0000 0.0000 | 0.57 | 3.009 | 12 |
| 5 | Mg 2 | 0.0000 0.0200 0.0000 | 0.51 | 2.659 | 15 |
| 6 | Mg 2 | 0.0014 0.0024 0.0198 | 0.65 | 3.084 | 12 |
| 7 | Mg 3 | 0.0200 −0.0000 0.0000 | 0.62 | 3.028 | 12 |
| 8 | Mg 3 | 0.0000 0.0200 0.0000 | 0.57 | 2.727 | 12 |
| 9 | Mg 3 | 0.0014 0.0024 0.0198 | 0.64 | 3.104 | 12 |
| 10 | Mg 4 | 0.0200 −0.0000 0.0000 | 0.61 | 2.998 | 12 |
| 11 | Mg 4 | 0.0000 0.0200 0.0000 | 0.52 | 2.690 | 14 |
| 12 | Mg 4 | 0.0014 0.0024 0.0198 | 0.57 | 3.082 | 12 |
| 13 | Al 5 | 0.0200 −0.0000 0.0000 | 1.24 | 5.464 | 12 |
| 14 | Al 5 | 0.0000 0.0200 0.0000 | 1.50 | 7.396 | 12 |
| 15 | Al 5 | 0.0014 0.0024 0.0198 | 2.76 | 12.226 | 12 |
| 16 | Al 6 | 0.0200 −0.0000 0.0000 | 0.95 | 5.171 | 12 |
| 17 | Al 6 | 0.0000 0.0200 0.0000 | 1.45 | 7.335 | 12 |
| 18 | Al 6 | 0.0014 0.0024 0.0198 | 2.30 | 11.538 | 14 |
| 19 | Al 7 | 0.0200 −0.0000 0.0000 | 1.00 | 5.449 | 13 |
| 20 | Al 7 | 0.0000 0.0200 0.0000 | 1.50 | 7.345 | 12 |
| 21 | Al 7 | 0.0014 0.0024 0.0198 | 2.69 | 13.310 | 14 |
| 22 | Al 8 | 0.0200 −0.0000 0.0000 | 1.36 | 5.162 | 40 |
| 23 | Al 8 | 0.0000 0.0200 0.0000 | 1.75 | 7.508 | 14 |
| 24 | Al 8 | 0.0014 0.0024 0.0198 | 2.63 | 12.635 | 16 |
| 25 | At 9 | 0.0200 −0.0000 0.0000 | 0.09 | 1.430 | 12 |
| 26 | At 9 | 0.0000 0.0200 0.0000 | 0.24 | 1.373 | 12 |
| 27 | At 9 | 0.0014 0.0024 0.0198 | 1.78 | 9.742 | 12 |
| 28 | At 10 | 0.0200 −0.0000 0.0000 | 0.47 | 2.064 | 12 |
| 29 | At 10 | 0.0000 0.0200 0.0000 | 1.10 | 6.122 | 12 |
| 30 | At 10 | 0.0014 0.0024 0.0198 | 0.47 | 2.015 | 14 |
| 31 | At 11 | 0.0200 −0.0000 0.0000 | 0.54 | 2.963 | 14 |
| 32 | At 11 | 0.0000 0.0200 0.0000 | 0.74 | 2.704 | 12 |
| 33 | At 11 | 0.0014 0.0024 0.0198 | 0.90 | 3.533 | 12 |
| 34 | At 12 | 0.0200 −0.0000 0.0000 | 0.66 | 2.962 | 13 |
| 35 | At 12 | 0.0000 0.0200 0.0000 | 0.46 | 2.749 | 12 |
| 36 | At 12 | 0.0014 0.0024 0.0198 | 0.70 | 3.342 | 12 |
| 37 | At 13 | 0.0200 −0.0000 0.0000 | 0.30 | 2.319 | 12 |
| 38 | At 13 | 0.0000 0.0200 0.0000 | 1.17 | 5.653 | 14 |
| 39 | At 13 | 0.0014 0.0024 0.0198 | 0.45 | 2.251 | 14 |
| 40 | At 14 | 0.0200 −0.0000 0.0000 | 0.78 | 2.930 | 12 |
| 41 | At 14 | 0.0000 0.0200 0.0000 | 0.36 | 2.833 | 12 |
| 42 | At 14 | 0.0014 0.0024 0.0198 | 0.45 | 3.782 | 40 |
| 43 | At 15 | 0.0200 −0.0000 0.0000 | 0.41 | 1.464 | 15 |
| 44 | At 15 | 0.0000 0.0200 0.0000 | 0.37 | 1.358 | 13 |
| 45 | At 15 | 0.0014 0.0024 0.0198 | 1.89 | 9.316 | 13 |
| 46 | At 16 | 0.0200 −0.0000 0.0000 | 0.78 | 4.733 | 12 |
| 47 | At 16 | 0.0000 0.0200 0.0000 | 0.72 | 3.697 | 13 |
| 48 | At 16 | 0.0014 0.0024 0.0198 | 0.49 | 2.973 | 12 |
| 49 | At 17 | 0.0200 −0.0000 0.0000 | 0.31 | 2.300 | 12 |
| 50 | At 17 | 0.0000 0.0200 0.0000 | 1.00 | 6.249 | 14 |
| 51 | At 17 | 0.0014 0.0024 0.0198 | 0.52 | 3.607 | 12 |
| 52 | At 18 | 0.0200 −0.0000 0.0000 | 0.60 | 2.926 | 16 |
| 53 | At 18 | 0.0000 0.0200 0.0000 | 0.72 | 2.737 | 12 |
| 54 | At 18 | 0.0014 0.0024 0.0198 | 0.52 | 3.879 | 14 |
| 55 | At 19 | 0.0200 −0.0000 0.0000 | 0.33 | 1.544 | 12 |
| 56 | At 19 | 0.0000 0.0200 0.0000 | 0.49 | 1.445 | 14 |
| 57 | At 19 | 0.0014 0.0024 0.0198 | 1.95 | 10.036 | 12 |
| 58 | At 20 | 0.0200 −0.0000 0.0000 | 0.84 | 4.780 | 14 |
| 59 | At 20 | 0.0000 0.0200 0.0000 | 0.79 | 4.347 | 12 |
| 60 | At 20 | 0.0014 0.0024 0.0198 | 0.71 | 2.173 | 13 |
| 61 | At 21 | 0.0200 −0.0000 0.0000 | 0.37 | 2.868 | 15 |
| 62 | At 21 | 0.0000 0.0200 0.0000 | 0.55 | 2.587 | 13 |
| 63 | At 21 | 0.0014 0.0024 0.0198 | 0.54 | 3.159 | 13 |
| 64 | At 22 | 0.0200 −0.0000 0.0000 | 0.40 | 2.919 | 13 |
| 65 | At 22 | 0.0000 0.0200 0.0000 | 0.44 | 2.647 | 12 |
| 66 | At 22 | 0.0014 0.0024 0.0198 | 0.85 | 3.381 | 14 |
| 67 | At 23 | 0.0200 −0.0000 0.0000 | 0.96 | 4.797 | 12 |
| 68 | At 23 | 0.0000 0.0200 0.0000 | 0.66 | 4.054 | 19 |
| 69 | At 23 | 0.0014 0.0024 0.0198 | 0.66 | 2.486 | 12 |
| 70 | At 24 | 0.0200 −0.0000 0.0000 | 0.59 | 2.807 | 12 |
| 71 | At 24 | 0.0000 0.0200 0.0000 | 0.31 | 2.614 | 12 |
| 72 | At 24 | 0.0014 0.0024 0.0198 | 0.77 | 3.606 | 12 |
| 73 | At 25 | 0.0200 −0.0000 0.0000 | 0.38 | 1.456 | 12 |
| 74 | At 25 | 0.0000 0.0200 0.0000 | 0.07 | 1.236 | 14 |
| 75 | At 25 | 0.0014 0.0024 0.0198 | 2.24 | 9.777 | 12 |
| 76 | At 26 | 0.0200 −0.0000 0.0000 | 0.51 | 2.095 | 12 |
| 77 | At 26 | 0.0000 0.0200 0.0000 | 1.50 | 5.512 | 14 |
| 78 | At 26 | 0.0014 0.0024 0.0198 | 0.49 | 3.331 | 13 |
| 79 | At 27 | 0.0200 −0.0000 0.0000 | 1.55 | 4.779 | 12 |
| 80 | At 27 | 0.0000 0.0200 0.0000 | 0.87 | 4.043 | 12 |
| 81 | At 27 | 0.0014 0.0024 0.0198 | 0.83 | 3.416 | 13 |
| 82 | At 28 | 0.0200 −0.0000 0.0000 | 0.61 | 2.827 | 15 |
| 83 | At 28 | 0.0000 0.0200 0.0000 | 0.66 | 2.565 | 12 |
| 84 | At 28 | 0.0014 0.0024 0.0198 | 0.59 | 3.543 | 14 |
| 85 | Mg 1 | −0.0200 0.0000 −0.0000 | 0.65 | 3.049 | 12 |
| 86 | Mg 1 | −0.0000 −0.0200 −0.0000 | 0.48 | 2.735 | 12 |
| 87 | Mg 1 | −0.0014 −0.0024 −0.0198 | 0.59 | 3.019 | 12 |
| 88 | Mg 2 | −0.0200 0.0000 −0.0000 | 0.65 | 3.021 | 12 |
| 89 | Mg 2 | −0.0000 −0.0200 −0.0000 | 0.58 | 2.664 | 12 |
| 90 | Mg 2 | −0.0014 −0.0024 −0.0198 | 0.60 | 3.053 | 12 |
| 91 | Mg 3 | −0.0200 0.0000 −0.0000 | 0.61 | 3.046 | 14 |
| 92 | Mg 3 | −0.0000 −0.0200 −0.0000 | 0.55 | 2.727 | 14 |
| 93 | Mg 3 | −0.0014 −0.0024 −0.0198 | 0.62 | 3.076 | 12 |
| 94 | Mg 4 | −0.0200 0.0000 −0.0000 | 0.61 | 3.020 | 12 |
| 95 | Mg 4 | −0.0000 −0.0200 −0.0000 | 0.57 | 2.676 | 12 |
| 96 | Mg 4 | −0.0014 −0.0024 −0.0198 | 0.67 | 3.039 | 15 |
| 97 | Al 5 | −0.0200 0.0000 −0.0000 | 0.91 | 5.205 | 12 |
| 98 | Al 5 | −0.0000 −0.0200 −0.0000 | 1.46 | 7.304 | 12 |
| 99 | Al 5 | −0.0014 −0.0024 −0.0198 | 2.03 | 11.636 | 14 |
| 100 | Al 6 | −0.0200 0.0000 −0.0000 | 1.19 | 5.451 | 14 |
| 101 | Al 6 | −0.0000 −0.0200 −0.0000 | 1.52 | 7.436 | 13 |
| 102 | Al 6 | −0.0014 −0.0024 −0.0198 | 2.48 | 12.277 | 12 |
| 103 | Al 7 | −0.0200 0.0000 −0.0000 | 1.15 | 5.210 | 14 |
| 104 | Al 7 | −0.0000 −0.0200 −0.0000 | 1.47 | 7.411 | 17 |
| 105 | Al 7 | −0.0014 −0.0024 −0.0198 | 2.53 | 12.658 | 12 |
| 106 | Al 8 | −0.0200 0.0000 −0.0000 | 0.79 | 5.447 | 40 |
| 107 | Al 8 | −0.0000 −0.0200 −0.0000 | 1.26 | 7.426 | 12 |
| 108 | Al 8 | −0.0014 −0.0024 −0.0198 | 2.59 | 13.333 | 15 |
| 109 | At 9 | −0.0200 0.0000 −0.0000 | 0.52 | 1.435 | 15 |
| 110 | At 9 | −0.0000 −0.0200 −0.0000 | 0.33 | 1.376 | 12 |
| 111 | At 9 | −0.0014 −0.0024 −0.0198 | 2.08 | 9.578 | 14 |
| 112 | At 10 | −0.0200 0.0000 −0.0000 | 0.44 | 2.356 | 12 |
| 113 | At 10 | −0.0000 −0.0200 −0.0000 | 1.27 | 5.620 | 12 |
| 114 | At 10 | −0.0014 −0.0024 −0.0198 | 0.39 | 2.149 | 13 |
| 115 | At 11 | −0.0200 0.0000 −0.0000 | 0.67 | 3.011 | 17 |
| 116 | At 11 | −0.0000 −0.0200 −0.0000 | 0.36 | 2.692 | 15 |
| 117 | At 11 | −0.0014 −0.0024 −0.0198 | 0.59 | 3.753 | 12 |
| 118 | At 12 | −0.0200 0.0000 −0.0000 | 0.56 | 2.995 | 15 |
| 119 | At 12 | −0.0000 −0.0200 −0.0000 | 0.68 | 2.792 | 14 |
| 120 | At 12 | −0.0014 −0.0024 −0.0198 | 0.77 | 3.962 | 14 |
| 121 | At 13 | −0.0200 0.0000 −0.0000 | 0.61 | 2.088 | 12 |
| 122 | At 13 | −0.0000 −0.0200 −0.0000 | 1.21 | 6.081 | 12 |
| 123 | At 13 | −0.0014 −0.0024 −0.0198 | 0.40 | 2.037 | 16 |
| 124 | At 14 | −0.0200 0.0000 −0.0000 | 0.42 | 2.972 | 13 |
| 125 | At 14 | −0.0000 −0.0200 −0.0000 | 0.78 | 2.726 | 12 |
| 126 | At 14 | −0.0014 −0.0024 −0.0198 | 1.01 | 3.367 | 40 |
| 127 | At 15 | −0.0200 0.0000 −0.0000 | 0.20 | 1.485 | 12 |
| 128 | At 15 | −0.0000 −0.0200 −0.0000 | 0.20 | 1.371 | 12 |
| 129 | At 15 | −0.0014 −0.0024 −0.0198 | 1.96 | 9.868 | 13 |
| 130 | At 16 | −0.0200 0.0000 −0.0000 | 1.15 | 4.696 | 13 |
| 131 | At 16 | −0.0000 −0.0200 −0.0000 | 0.91 | 4.308 | 14 |
| 132 | At 16 | −0.0014 −0.0024 −0.0198 | 0.85 | 3.521 | 12 |
| 133 | At 17 | −0.0200 0.0000 −0.0000 | 0.61 | 2.173 | 12 |
| 134 | At 17 | −0.0000 −0.0200 −0.0000 | 1.38 | 5.650 | 14 |
| 135 | At 17 | −0.0014 −0.0024 −0.0198 | 0.87 | 3.282 | 12 |
| 136 | At 18 | −0.0200 0.0000 −0.0000 | 0.61 | 3.004 | 13 |
| 137 | At 18 | −0.0000 −0.0200 −0.0000 | 0.38 | 2.686 | 12 |
| 138 | At 18 | −0.0014 −0.0024 −0.0198 | 0.96 | 3.339 | 14 |
| 139 | At 19 | −0.0200 0.0000 −0.0000 | 0.29 | 1.357 | 12 |
| 140 | At 19 | −0.0000 −0.0200 −0.0000 | 0.09 | 1.273 | 14 |
| 141 | At 19 | −0.0014 −0.0024 −0.0198 | 2.02 | 9.606 | 13 |
| 142 | At 20 | −0.0200 0.0000 −0.0000 | 1.08 | 4.747 | 12 |
| 143 | At 20 | −0.0000 −0.0200 −0.0000 | 0.85 | 3.794 | 14 |
| 144 | At 20 | −0.0014 −0.0024 −0.0198 | 0.25 | 2.511 | 13 |
| 145 | At 21 | −0.0200 0.0000 −0.0000 | 0.80 | 2.896 | 12 |
| 146 | At 21 | −0.0000 −0.0200 −0.0000 | 0.49 | 2.554 | 12 |
| 147 | At 21 | −0.0014 −0.0024 −0.0198 | 0.87 | 3.735 | 14 |
| 148 | At 22 | −0.0200 0.0000 −0.0000 | 0.78 | 2.873 | 14 |
| 149 | At 22 | −0.0000 −0.0200 −0.0000 | 0.64 | 2.655 | 12 |
| 150 | At 22 | −0.0014 −0.0024 −0.0198 | 0.56 | 3.665 | 14 |
| 151 | At 23 | −0.0200 0.0000 −0.0000 | 0.96 | 4.675 | 12 |
| 152 | At 23 | −0.0000 −0.0200 −0.0000 | 0.97 | 4.115 | 12 |
| 153 | At 23 | −0.0014 −0.0024 −0.0198 | 0.34 | 2.401 | 12 |
| 154 | At 24 | −0.0200 0.0000 −0.0000 | 0.57 | 2.951 | 12 |
| 155 | At 24 | −0.0000 −0.0200 −0.0000 | 0.75 | 2.635 | 12 |
| 156 | At 24 | −0.0014 −0.0024 −0.0198 | 0.61 | 3.295 | 12 |
| 157 | At 25 | −0.0200 0.0000 −0.0000 | 0.23 | 1.508 | 12 |
| 158 | At 25 | −0.0000 −0.0200 −0.0000 | 0.49 | 1.519 | 13 |
| 159 | At 25 | −0.0014 −0.0024 −0.0198 | 1.75 | 10.131 | 13 |
| 160 | At 26 | −0.0200 0.0000 −0.0000 | 0.40 | 2.407 | 15 |
| 161 | At 26 | −0.0000 −0.0200 −0.0000 | 0.85 | 6.046 | 13 |
| 162 | At 26 | −0.0014 −0.0024 −0.0198 | 0.91 | 3.621 | 13 |
| 163 | At 27 | −0.0200 0.0000 −0.0000 | 0.37 | 4.703 | 12 |
| 164 | At 27 | −0.0000 −0.0200 −0.0000 | 0.75 | 3.869 | 14 |
| 165 | At 27 | −0.0014 −0.0024 −0.0198 | 0.50 | 3.181 | 12 |
| 166 | At 28 | −0.0200 0.0000 −0.0000 | 0.57 | 2.950 | 15 |
| 167 | At 28 | −0.0000 −0.0200 −0.0000 | 0.39 | 2.589 | 12 |
| 168 | At 28 | −0.0014 −0.0024 −0.0198 | 0.81 | 3.329 | 12 |

## The run that the report quotes

```
DAV:   9    -0.124620142060E+04   -0.86966E-06   -0.10419E-04  2664   0.669E-02    0.109E-01
DAV:  10    -0.124620142353E+04   -0.29288E-05   -0.11809E-05  2024   0.269E-02    0.455E-02
DAV:  11    -0.124620140876E+04    0.14770E-04   -0.41921E-05  2656   0.372E-02    0.101E-02
DAV:  12    -0.124620140786E+04    0.90127E-06   -0.56477E-06  1784   0.177E-02    0.941E-03
DAV:  13    -0.124620140663E+04    0.12283E-05   -0.13052E-06  1240   0.839E-03    0.569E-03
DAV:  14    -0.124620140576E+04    0.86649E-06   -0.10217E-06  1120   0.787E-03    0.399E-03
DAV:  15    -0.124620140513E+04    0.62977E-06   -0.86180E-07  1024   0.819E-03
   1 F= -.12462014E+04 E0= -.12462014E+04  d E =-.107077E-26
```

```
  FREE ENERGIE OF THE ION-ELECTRON SYSTEM (eV)
  ---------------------------------------------------
  free  energy   TOTEN  =     -1246.20140513 eV

  energy  without entropy=    -1246.20140513  energy(sigma->0) =    -1246.20140513
 POSITION                                       TOTAL-FORCE (eV/Angst)
 -----------------------------------------------------------------------------------
      8.61753      6.25573     17.90045         0.002437     -0.003165     -0.003674
      8.62137     10.61711     17.90013         0.002299      0.001307     -0.004399
      3.68986      6.22481      0.02474        -0.000919     -0.000489     -0.003072
      4.91108      4.07579     17.87994        -0.000219      0.001036      0.000023
      2.38051      4.14325      6.52104        -0.006573     -0.001348     -0.018143
      6.26081      6.15901     11.40499        -0.001832      0.006007      0.021733
      6.07222      1.80423      6.51810         0.005173      0.000787     -0.003846
      2.57802      8.50015     11.37400         0.012516      0.045662      0.260120
      2.45868      3.96904      9.06179         0.011154      0.001713      0.007852
      1.31410      6.20963      5.35130        -0.001299      0.004098     -0.003071
      6.15529      6.27074     16.16990         0.004067     -0.009082     -0.006666
      2.46776      8.42779     16.17618        -0.002334      0.005754      0.000723
      7.31626      4.08690     12.57328         0.010990      0.000824     -0.003822
      6.14182      1.86959      1.71858        -0.009374      0.009817      0.015451
      6.17758      6.32818      8.86286        -0.004339     -0.004173     -0.004803
      1.21791      1.89786      5.36721         0.008118      0.005825      0.007272
      3.63771      1.83639     12.55977        -0.025028     -0.053458     -0.035122
      2.44812      4.03588      1.73294        -0.000654     -0.008809      0.014215
      6.15841      1.96086      9.06039        -0.001612     -0.010245      0.002740
      4.91483      4.06275      5.39347         0.004923     -0.000195     -0.011862
      2.46259      4.06968     16.13313         0.011120     -0.002084      0.009473
      6.15829     10.61018     16.16636         0.009128      0.005276     -0.008339
      3.72855      6.25052     12.53949        -0.005008      0.028897     -0.030143
      2.44451      8.41641      1.74436        -0.000593      0.011715     -0.002756
      2.48770      8.33104      8.85346        -0.010492     -0.002393     -0.193281
      5.00538      8.48424      5.33095        -0.003622     -0.015819      0.012477
      7.43555      8.40358     12.54871        -0.006788     -0.010876     -0.028127
      6.14066      6.23283      1.76604        -0.001238     -0.006580      0.009048
 -----------------------------------------------------------------------------------
    total drift:                               -0.001420     -0.000145      0.001332
```

## Frequencies at the wave vectors that the supercell holds, in THz

Further known sources of error: the phonons' missing dipole–dipole term.
